# Local structure and the atoms' vibrations: MgHg2B12O21, polymorph S8

The nominal charges in MgHg2B12O21 are Mg +2, Hg +2, B +3 and O -2.

Local structure and the atoms' vibrations of polymorph S8: near contacts, from the learned potential's harmonic phonons
| Pair | Contacts in the primitive cell | Mean length (Å) | Static variance (Å²) | Thermal σ² at 20 K (Å²) | At 300 K | Range of lengths (Å) | Range of σ² at 300 K |
| --- | --- | --- | --- | --- | --- | --- | --- |
| B–O | 39 | 1.398 | 0.0028 | 0.0023 | 0.0024 | 1.332 to 1.549 | 0.0019 to 0.0040 |
| Mg–O | 5 | 2.069 | 0.0125 | 0.0042 | 0.0075 | 1.936 to 2.212 | 0.0042 to 0.0116 |
| Hg–O | 11 | 2.385 | 0.0405 | 0.0034 | 0.0103 | 2.096 to 2.775 | 0.0033 to 0.0175 |

The atoms' vibrations in S8, where β is the reduced partition function ratio for a nominal isotope one unit heavier than the element's mean mass
| Element | Kinetic energy at 300 K (meV) | Mean force constant (N/m) | 1000 ln β per mass unit at 300 K | At 600 K |
| --- | --- | --- | --- | --- |
| B | 90.72 | 650 | 170.13 | 54.52 |
| O | 65.45 | 453 | 60.69 | 18.43 |
| Mg | 46.86 | 169 | 12.36 | 3.28 |
| Hg | 39.66 | 148 | 0.17 | 0.04 |

Limits and warnings
The motion is harmonic, so the peaks are symmetric. These values have no error bar of their own.
With the force constants interpolated between the supercell's own wave vectors, S8 has imaginary modes down to 0.10i THz, which are left out of any sum that meets them. At q = (−1/18, −1/18, −1/18) in the conventional cell's reciprocal axes, interpolation gives 0.10i THz, and a supercell that holds that wave vector gives 0.27 THz. So that mode is an artefact of the interpolation.
For Hg in S8 60% of the rms force isn't harmonic at 600 K, so that element's motion is rough from there.
No separate long-range electric term is added to the phonons, so the splitting of longitudinal from transverse optical modes is missing at Γ and rough near it.
Neutrons are strongly absorbed by natural B and Hg, and that absorption is left out.

Wall time and hardware
The phonons, the pair distributions and the neutron spectra together, in the learned potential, for S8 (36 atoms in the cell): 76 s on one H100 and 20 CPU cores, both shared with up to five other calculations.
